# Phonons of LiSbO3 in DFT: Rb3Li2Tl2Ag2Sb9O27

Calculated with VASP (r²SCAN+rVV10) and phonopy.

## The displacements

| Run | Atom | Displacement (Å) | Energy above the undisplaced cell (meV) | Restoring force over displacement (eV/Å²) | Electronic steps |
| --- | --- | --- | --- | --- | --- |
| 1 | Li 1 | 0.0104 0.0000 −0.0171 | 1.91 | 3.038 | 16 |
| 2 | Li 1 | −0.0094 −0.0176 0.0000 | 1.88 | 3.121 | 13 |
| 3 | O 17 | 0.0104 0.0000 −0.0171 | 4.15 | 11.983 | 31 |
| 4 | O 17 | 0.0104 0.0000 0.0171 | 4.34 | 16.851 | 12 |
| 5 | O 17 | −0.0094 −0.0176 0.0000 | 3.84 | 11.871 | 14 |
| 6 | O 29 | 0.0104 0.0000 −0.0171 | 4.66 | 15.828 | 12 |
| 7 | O 29 | −0.0094 −0.0176 0.0000 | 3.72 | 14.437 | 10 |
| 8 | Sb 65 | 0.0104 0.0000 −0.0171 | 8.77 | 38.101 | 11 |
| 9 | Sb 65 | −0.0094 −0.0176 0.0000 | 8.12 | 35.261 | 16 |
| 10 | Li 1 | −0.0104 0.0000 0.0171 | 1.52 | 2.824 | 14 |
| 11 | O 17 | −0.0104 0.0000 0.0171 | 2.89 | 11.847 | 12 |
| 12 | O 17 | −0.0104 0.0000 −0.0171 | 4.48 | 16.070 | 14 |
| 13 | O 17 | 0.0094 0.0176 0.0000 | 3.23 | 12.254 | 12 |
| 14 | O 29 | −0.0104 0.0000 0.0171 | 3.99 | 16.423 | 16 |
| 15 | O 29 | 0.0094 0.0176 0.0000 | 4.27 | 13.949 | 12 |
| 16 | Sb 65 | −0.0104 0.0000 0.0171 | 8.80 | 38.435 | 10 |
| 17 | Li 1 | 0.0094 0.0176 0.0000 | 1.89 | 3.594 | 12 |
| 18 | Sb 65 | 0.0094 0.0176 0.0000 | 8.17 | 35.168 | 12 |

## The run that the report quotes

```
DAV:   4    -0.898437794487E+03   -0.88208E-03   -0.50821E-02  1400   0.328E+00    0.635E-01
DAV:   5    -0.898442436435E+03   -0.46419E-02   -0.20452E-02  1368   0.115E+00    0.261E-01
DAV:   6    -0.898442409141E+03    0.27294E-04   -0.33037E-03  1296   0.978E-01    0.160E-01
DAV:   7    -0.898442217555E+03    0.19159E-03   -0.86375E-04  1304   0.757E-01    0.528E-02
DAV:   8    -0.898442074098E+03    0.14346E-03   -0.33186E-04  1320   0.260E-01    0.334E-02
DAV:   9    -0.898441998497E+03    0.75601E-04   -0.62526E-05  1064   0.814E-02    0.235E-02
DAV:  10    -0.898441996543E+03    0.19545E-05   -0.80763E-06   672   0.901E-02
   1 F= -.89844200E+03 E0= -.89844200E+03  d E =-.220219E-39
```

```
  FREE ENERGIE OF THE ION-ELECTRON SYSTEM (eV)
  ---------------------------------------------------
  free  energy   TOTEN  =      -898.44199654 eV

  energy  without entropy=     -898.44199654  energy(sigma->0) =     -898.44199654
 POSITION                                       TOTAL-FORCE (eV/Angst)
 -----------------------------------------------------------------------------------
      6.48865      0.00000     -1.66814         0.011551      0.001314      0.042127
      6.48865     -4.85809     -1.66814        -0.004344     -0.005982      0.017551
      1.29773      0.00000     -1.66814         0.002574      0.003878      0.021649
      1.29773     -4.85809     -1.66814        -0.003742     -0.002904      0.017932
      6.48865     -2.42905     -2.58890         0.003020     -0.012252     -0.015835
      1.29773     -7.28714      5.92517        -0.003165      0.000990     -0.004334
      1.29773     -2.42905     -2.58890        -0.000368     -0.001155     -0.021031
      1.29773     -7.28714     -2.58890         0.009922      0.016546      0.005452
      3.89319      0.00000      1.66814        -0.036002     -0.006517     -0.003466
      3.89319     -4.85809      1.66814         0.003357      0.004845     -0.019049
      9.08412      0.00000      1.66814         0.004712      0.002777     -0.029403
     -1.29773     -4.85809      1.66814         0.005045      0.002912     -0.016944
      3.89319     -2.42905      2.58890        -0.013681      0.009317      0.000959
      3.89319     -7.28714      2.58890         0.005568      0.001242      0.015130
      3.89319     -2.42905     -5.92517        -0.001467     -0.009088     -0.003537
     -1.29773     -7.28714      2.58890        -0.007339     -0.006575      0.026969
      5.58414     -3.44458     -0.69309        -0.019476      0.030020      0.010751
      0.39322     -8.30267      7.82098        -0.025262      0.029700      0.008486
      0.39322     -3.44458     -0.69309        -0.022970      0.024649      0.011139
      0.39322     -8.30267     -0.69309        -0.019583      0.022022      0.002293
      5.58414     -3.84256     -3.56395        -0.020099     -0.020154     -0.013959
      0.39322     -8.70065      4.95012        -0.006349     -0.026482     -0.015130
      0.39322     -3.84256     -3.56395        -0.020291     -0.028045     -0.016157
      0.39322     -8.70065     -3.56395        -0.085393      0.049062      0.107808
      7.39317     -1.41351     -0.69309         0.015785     -0.023945      0.011078
      2.20224     -6.27160      7.82098         0.022760     -0.025091      0.009226
      2.20224     -1.41351     -0.69309         0.031628     -0.027730     -0.006728
      2.20224     -6.27160     -0.69309         0.018501     -0.030122      0.014176
      4.72939     -1.21452      6.38555        -0.036018      0.004883     -0.010239
     -0.46154     -6.07261     -2.12852        -0.026285     -0.008424     -0.003067
      4.72939     -1.21452     -2.12852        -0.013394      0.025922     -0.030491
      4.72939     -6.07261     -2.12852        -0.029658      0.000433     -0.001887
      0.46154     -3.64357      2.12852         0.017755     -0.015704      0.009309
      0.46154     -8.50166      2.12852         0.035273     -0.000568      0.000827
      5.65246     -3.64357      2.12852         0.030473      0.000715      0.000715
      0.46154     -8.50166     -6.38555         0.029719     -0.039886      0.077440
      2.13393     -1.21452      2.12852        -0.123125      0.077248      0.119468
      2.13393     -6.07261      2.12852        -0.026931     -0.003355      0.000611
      7.32485     -1.21452      2.12852        -0.022382      0.004858      0.006607
      2.13393     -6.07261     -6.38555        -0.026108      0.011828      0.003933
      2.98868     -3.84256      3.56395        -0.017715     -0.031509      0.023947
      2.98868     -8.70065      3.56395         0.005831     -0.031317      0.029140
      2.98868     -3.84256     -4.95012        -0.017948     -0.023065      0.018702
     -2.20224     -8.70065      3.56395        -0.106272     -0.089270      0.069978
      3.05700     -3.64357      6.38555         0.025608      0.001775     -0.001434
     -2.13393     -8.50166     -2.12852         0.044720     -0.011176     -0.021569
      3.05700     -3.64357     -2.12852         0.030484      0.001806     -0.004296
      3.05700     -8.50166     -2.12852         0.016761     -0.006971     -0.000204
      4.79771     -1.01554      3.56395         0.029735      0.023663      0.024594
      4.79771     -5.87363      3.56395         0.018593      0.022687      0.022409
      4.79771     -1.01554     -4.95012        -0.088186     -0.019166      0.067858
     -0.39322     -5.87363      3.56395         0.021077      0.028667      0.020328
      4.79771     -1.41351      0.69309         0.030667     -0.028624     -0.024597
      4.79771     -6.27160      0.69309         0.015422     -0.023397     -0.022674
      4.79771     -1.41351     -7.82098        -0.001664     -0.032482     -0.027254
     -0.39322     -6.27160      0.69309         0.024733     -0.029030     -0.019669
      2.98868     -3.44458      0.69309        -0.008742      0.016520     -0.029870
      2.98868     -8.30267      0.69309        -0.025667      0.026568     -0.017195
      2.98868     -3.44458     -7.82098        -0.025130      0.028246     -0.016398
     -2.20224     -8.30267      0.69309        -0.007221      0.040198     -0.038149
      7.39317     -1.01554     -3.56395        -0.000291     -0.020901      0.066882
      2.20224     -5.87363      4.95012         0.021164      0.023345     -0.013799
      2.20224     -1.01554     -3.56395         0.035154      0.030691     -0.019023
      2.20224     -5.87363     -3.56395         0.016420      0.024894     -0.014070
      6.47824      0.00000     -5.04490         0.478986      0.014997     -0.609248
      1.29773     -4.85809      3.45209        -0.002335      0.006809     -0.015182
      6.48865      0.00000      3.45209        -0.031167     -0.003619     -0.004835
      1.29773     -4.85809     -5.06198         0.003701     -0.003918     -0.011714
      3.89319     -2.42905      7.70912         0.011730      0.000655      0.018044
     -1.29773     -7.28714     -0.80495        -0.013751      0.006074      0.033186
      3.89319     -2.42905     -0.80495        -0.025750     -0.013718      0.033608
      3.89319     -7.28714     -0.80495         0.011235      0.002986      0.010842
      3.89319      0.00000      5.06198         0.029761      0.039088     -0.049140
      3.89319     -4.85809      5.06198        -0.003785      0.007068     -0.006789
      3.89319      0.00000     -3.45209        -0.179818     -0.021413      0.078633
      3.89319     -4.85809     -3.45209         0.000317     -0.006617     -0.001123
      1.29773     -2.42905      0.80495         0.033505      0.061911      0.066765
      1.29773     -7.28714      0.80495         0.002681      0.006054      0.006153
      6.48865     -2.42905      0.80495        -0.004685     -0.004711      0.001596
      1.29773     -7.28714     -7.70912        -0.002371     -0.044980      0.045187
 -----------------------------------------------------------------------------------
    total drift:                               -0.000253     -0.000462      0.000510
```

## Frequencies at the wave vectors that the supercell holds, in THz

(0.500, 0.000, 0.000): 2.67 2.67 3.45 3.45 3.61 3.61 4.97 4.97 6.08 6.08 6.19 6.19 7.09 7.09 7.74 7.74 7.81 7.81 7.97 7.97 9.18 9.18 9.38 9.38 9.75 9.75 10.20 10.20 10.57 10.57 11.31 11.31 13.22 13.22 13.47 13.47 13.65 13.65 14.60 14.60 15.65 15.65 16.50 16.50 16.52 16.52 17.53 17.53 18.50 18.50 19.63 19.63 20.19 20.19 21.02 21.02 21.79 21.79 23.26 23.26

(0.250, 0.500, 0.500): 2.82 2.95 3.28 3.49 4.29 4.83 5.00 5.49 6.02 6.04 6.31 6.37 6.74 6.78 6.97 7.12 7.24 7.45 7.94 8.05 8.38 8.60 8.74 9.11 9.59 9.86 10.00 10.16 10.46 10.94 11.58 11.72 12.41 12.81 13.29 13.33 14.22 15.09 15.12 15.36 15.39 15.52 15.92 16.82 17.41 17.49 17.72 17.89 18.41 19.27 19.28 19.50 20.16 20.38 20.58 20.77 21.61 22.22 22.46 22.65

Further known sources of error: the mesh of k-points or wave vectors.
